# A search for the whole electrode reaction for S15: CsRbZn3AuH9

Its self-consistent runs, the preliminary ones and those for corrections included. Energies and band edges depend on the cutoff and k-points, and different programs and functionals share no zero
| Program | Functional | Cutoff (eV) | Cell | Å³/atom | k-points | Energy (eV) | Pressure (GPa) | Largest force (eV/Å) |
| --- | --- | --- | --- | --- | --- | --- | --- | --- |
| VASP | r2scan+rvv10 (spin) | 500 | H2 | 11.780 | 30 | −6.81535 |  | 0.0908 |
| VASP | r2scan+rvv10 | 600 | H2 | 12.342 | 18 | −6.82594 | −0.005 | 0.0026 |
| VASP | r2scan+rvv10 | 600 | H2 | 92.853 | 18 | −6.81724 | 0.263 | 0.1970 |
| VASP | r2scan+rvv10 | 600 | H2 | 10.101 | 6 | −6.82785 | 0.044 | 0.0342 |
| VASP | r2scan+rvv10 | 600 | H2 | 13.250 | 22 | −6.82557 | −0.003 | 0.0006 |
| VASP | r2scan+rvv10 | 600 | H2 | 12.751 | 18 | −6.82581 | 0.001 | 0.0002 |
| VASP | r2scan+rvv10 | 600 | H2 | 12.751 | 75 | −6.82582 | −0.203 | 0.0001 |
| VASP | r2scan+rvv10 (spin) | 500 | Zn6Au4 | 15.357 | 12 | −250.88406 |  | 0.2049 |
| VASP | r2scan+rvv10 | 600 | Zn6Au4 | 15.149 | 18 | −250.81950 | 0.126 | 0.0300 |
| VASP | r2scan+rvv10 (spin) | 500 | Zn6Au4 | 15.149 | 42 | −250.74490 |  | 0.0258 |
| VASP | r2scan+rvv10 | 500 | Zn6Au4 | 15.149 | 42 | −250.74490 |  | 0.0261 |
| VASP | r2scan+rvv10 | 600 | Zn6Au4 | 15.149 | 62 | −250.75302 | 0.156 | 0.0251 |
| VASP | r2scan+rvv10 (spin) | 500 | Zn24Au8 | 15.186 | 4 | −605.14151 |  | 0.0477 |
| VASP | r2scan+rvv10 | 600 | Zn24Au8 | 14.943 | 4 | −605.22651 | −0.017 | 0.0002 |
| VASP | r2scan+rvv10 (spin) | 500 | Zn24Au8 | 14.943 | 8 | −604.91737 |  | 0.0356 |
| VASP | r2scan+rvv10 | 500 | Zn24Au8 | 14.943 | 8 | −604.91742 |  | 0.0463 |
| VASP | r2scan+rvv10 | 600 | Zn24Au8 | 14.943 | 10 | −604.88325 | 0.035 | 0.0288 |
| VASP | r2scan+rvv10 (spin) | 500 | Cs8Zn4H16 | 21.334 | 6 | −308.59386 |  | 0.0686 |
| VASP | r2scan+rvv10 | 600 | Cs8Zn4H16 | 20.530 | 5 | −308.68716 | 0.014 | 0.0182 |
| VASP | r2scan+rvv10 | 600 | Cs8Zn4H16 | 20.530 | 16 | −308.68781 | −0.027 | 0.0184 |
| VASP | r2scan+rvv10 (spin) | 500 | Rb8Zn4H16 | 18.449 | 6 | −224.79964 |  | 0.0462 |
| VASP | r2scan+rvv10 | 600 | Rb8Zn4H16 | 17.892 | 5 | −224.88211 | 0.050 | 0.0058 |
| VASP | r2scan+rvv10 | 600 | Rb8Zn4H16 | 17.892 | 16 | −224.88137 | 0.030 | 0.0072 |
| VASP | r2scan+rvv10 (spin) | 500 | Li3Au1 | 15.498 | 8 | −63.04954 |  | 0.0000 |
| VASP | r2scan+rvv10 | 600 | Li3Au1 | 15.122 | 10 | −63.08870 | 0.014 | 0.0000 |
| VASP | r2scan+rvv10 | 600 | Li3Au1 | 15.122 | 72 | −63.06380 | −0.080 | 0.0000 |
| VASP | r2scan+rvv10 (spin) | 500 | Cs1Rb1 | 104.239 | 12 | −42.08005 |  | 0.0000 |
| VASP | r2scan+rvv10 (spin) | 600 | Cs1Rb1 | 103.684 | 24 | −42.15333 | 0.000 | 0.0000 |
| VASP | r2scan+rvv10 (spin) | 600 | Cs1Rb1 | 103.658 | 24 | −42.15334 | 0.000 | 0.0000 |
| VASP | r2scan+rvv10 (spin) | 600 | Cs1Rb1 | 103.767 | 24 | −42.13807 | −0.005 | 0.0000 |
| VASP | r2scan+rvv10 | 500 | Cs1Rb1 | 103.767 | 45 | −42.11789 |  | 0.0000 |
| VASP | r2scan+rvv10 (spin) | 500 | Cs1Rb1 | 103.767 | 45 | −42.14738 |  | 0.0000 |
| VASP | r2scan+rvv10 (spin) | 600 | Cs1Rb1 | 103.767 | 111 | −42.15017 | −0.006 | 0.0000 |
| VASP | r2scan+rvv10 (spin) | 500 | Li1H1 | 8.104 | 20 | −8.42751 |  | 0.0000 |
| VASP | r2scan+rvv10 | 600 | Li1H1 | 8.014 | 16 | −8.43561 | 0.008 | 0.0000 |
| VASP | r2scan+rvv10 | 600 | Li1H1 | 8.014 | 56 | −8.43626 | −0.307 | 0.0000 |
| VASP | r2scan+rvv10 (spin) | 500 | Li2Zn2 | 14.240 | 10 | −25.86136 |  | 0.0000 |
| VASP | r2scan+rvv10 | 600 | Li2Zn2 | 14.127 | 10 | −25.86707 | 0.001 | 0.0000 |
| VASP | r2scan+rvv10 (spin) | 500 | Li2Zn2 | 14.127 | 22 | −25.86771 |  | 0.0000 |
| VASP | r2scan+rvv10 | 500 | Li2Zn2 | 14.127 | 22 | −25.86771 |  | 0.0000 |
| VASP | r2scan+rvv10 | 600 | Li2Zn2 | 14.127 | 73 | −25.89588 | −0.265 | 0.0000 |
| VASP | r2scan+rvv10 (spin) | 500 | Zn1Au1Li2 | 14.715 | 10 | −67.66255 |  | 0.0000 |
| VASP | r2scan+rvv10 | 600 | Zn1Au1Li2 | 14.367 | 10 | −67.68089 | 0.030 | 0.0000 |
| VASP | r2scan+rvv10 (spin) | 500 | Zn1Au1Li2 | 14.367 | 22 | −67.70905 |  | 0.0000 |
| VASP | r2scan+rvv10 | 500 | Zn1Au1Li2 | 14.367 | 22 | −67.70904 |  | 0.0000 |
| VASP | r2scan+rvv10 | 600 | Zn1Au1Li2 | 14.367 | 72 | −67.72073 | 0.326 | 0.0000 |

Further known sources of error: the choice of spin order or orbital filling.
